# A swap for S473: Mn2Si3S9O

Its self-consistent runs, the preliminary ones and those for corrections included. Energies and band edges depend on the cutoff and k-points, and different programs and functionals share no zero
| Program | Functional | Cutoff (eV) | Cell | Å³/atom | k-points | Energy (eV) | Pressure (GPa) | Largest force (eV/Å) |
| --- | --- | --- | --- | --- | --- | --- | --- | --- |
| Our DFT code | r2scan+rvv10 (spin) | 500 | Mn2Si3O1S9 | 20.716 | 16 | −18448.57316 | 0.028 | 0.0576 |
| Our DFT code | r2scan+rvv10 (spin) | 500 | Mn2Si3O1S9 | 20.775 | 24 | −18448.57719 | −0.001 | 0.0014 |
| Our DFT code | r2scan+rvv10 (spin) | 500 | Mn2Si3O1S9 | 20.775 | 86 | −18448.57706 | −0.002 | 0.0019 |
| Our DFT code | r2scan+rvv10 (spin) | 500 | Mn2Si3O1S9 | 20.775 | 43 | −18448.57706 | −0.002 | 0.0019 |
| Our DFT code | r2scan+rvv10 (spin) | 500 | Mn12Si18O6S54 | 20.775 | 4 | −110690.65705 | 0.087 | 0.0178 |
| Our DFT code | r2scan+rvv10 (spin) | 500 | Mn12Si18O6S54 | 20.775 | 4 | −110690.79647 | 0.013 | 0.4216 |
| Our DFT code | r2scan+rvv10 (spin) | 500 | Mn12Si18O6S54 | 20.775 | 4 | −110690.84604 | 0.009 | 0.0074 |
| Our DFT code | r2scan+rvv10 (spin) | 500 | Mn2Si3O1S9 | 20.775 | 19 | −18448.57638 | −0.000 | 0.0033 |
| Our DFT code | r2scan+rvv10 (spin) | 500 | Mn2Si3O1S9 | 20.775 | 43 | −18448.57706 |  |  |
| Our DFT code | r2scan+rvv10 (spin) | 500 | Mn12Si18O6S54 | 20.775 | 4 | −110690.19330 | −0.030 | 0.0218 |
| Our DFT code | r2scan+rvv10 (spin) | 500 | Mn12Si18O6S54 | 20.775 | 4 | −110690.30484 | −0.096 | 0.3815 |
| Our DFT code | r2scan+rvv10 (spin) | 500 | Mn12Si18O6S54 | 20.775 | 4 | −110690.34517 | −0.097 | 0.0100 |
| Our DFT code | r2scan+rvv10 (spin) | 500 | Mn12Si18O6S54 | 20.775 | 4 | −110689.99032 |  | 0.1661 |
| Our DFT code | r2scan+rvv10 (spin) | 500 | Mn12Si18O6S54 | 20.775 | 4 | −110690.56755 | 0.008 | 0.0175 |
| Our DFT code | r2scan+rvv10 (spin) | 500 | Mn12Si18O6S54 | 20.775 | 4 | −110690.64805 | −0.063 | 0.3619 |
| Our DFT code | r2scan+rvv10 (spin) | 500 | Mn12Si18O6S54 | 20.775 | 4 | −110690.69356 | −0.058 | 0.0171 |
| Our DFT code | r2scan+rvv10 (spin) | 500 | Mn2Si3O1S9 | 20.775 | 74 | −18448.57721 | −0.001 | 0.0014 |
| Our DFT code | r2scan+rvv10 (spin) | 500 | Mn12Si18O6S54 | 20.775 | 11 | −110690.85671 | −0.013 | 0.0512 |
| Our DFT code | r2scan+rvv10 (spin) | 500 | Mn12Si18O6S54 | 20.775 | 11 | −110690.68715 | −0.051 | 0.0559 |
| Our DFT code | r2scan+rvv10 (spin) | 500 | Mn12Si18O6S54 | 20.775 | 4 | −110691.45827 | 0.002 | 0.0063 |
